# Self-consistent phonons for F1-1: BaSrHgPbO4

Its self-consistent runs, the preliminary ones and those for corrections included. Energies and band edges depend on the cutoff and k-points, and different programs and functionals share no zero. A gap that is reported also takes in k-points off these meshes
| Program | Functional | Cutoff (eV) | Cell | Å³/atom | k-points | Energy (eV) | Band edges on its mesh (eV) | Pressure (GPa) | Largest force (eV/Å) |
| --- | --- | --- | --- | --- | --- | --- | --- | --- | --- |
| Our DFT code | r2scan+rvv10 | 500 | Ba1Sr1Pb1Hg1O4 | 19.245 | 23 | −37536.49146 | 8.0213 10.6791 | −0.165 | 0.0578 |
| Our DFT code | r2scan+rvv10 | 500 | Ba1Sr1Pb1Hg1O4 | 19.207 | 23 | −37536.49176 | 8.0555 10.7138 | −0.004 | 0.0026 |
| Our DFT code | r2scan+rvv10 | 500 | Ba1Sr1Pb1Hg1O4 | 19.207 | 80 | −37536.49178 | 8.0757 10.7593 | −0.004 | 0.0026 |
| Our DFT code | r2scan+rvv10 | 500 | Ba1Sr1Pb1Hg1O4 | 19.207 | 24 | −37536.49179 | 8.0555 10.8527 | −0.004 | 0.0027 |
| Our DFT code | r2scan+rvv10 | 500 | Ba4Sr4Pb4Hg4O16 | 19.403 | 6 | −150144.08257 | 8.0578 10.5852 | −0.595 | 2.3231 |
| Our DFT code | r2scan+rvv10 | 500 | Ba4Sr4Pb4Hg4O16 | 19.403 | 6 | −150144.46047 | 8.2625 10.5640 | −0.478 | 2.0268 |
| Our DFT code | r2scan+rvv10 | 500 | Ba4Sr4Pb4Hg4O16 | 19.403 | 6 | −150144.65837 | 7.9517 10.6775 | −0.704 | 1.3743 |
| Our DFT code | r2scan+rvv10 | 500 | Ba4Sr4Pb4Hg4O16 | 19.403 | 6 | −150144.36221 | 7.9874 10.5636 | −0.030 | 2.8827 |
| Our DFT code | r2scan+rvv10 | 500 | Ba4Sr4Pb4Hg4O16 | 19.403 | 6 | −150144.65526 | 7.9884 10.5524 | −0.701 | 3.2129 |
| Our DFT code | r2scan+rvv10 | 500 | Ba4Sr4Pb4Hg4O16 | 19.403 | 6 | −150144.64467 | 8.1409 10.5900 | −1.412 | 2.5209 |
| Our DFT code | r2scan+rvv10 | 500 | Ba4Sr4Pb4Hg4O16 | 19.403 | 6 | −150144.43232 | 8.0754 10.7585 | 0.548 | 2.9761 |
| Our DFT code | r2scan+rvv10 | 500 | Ba4Sr4Pb4Hg4O16 | 19.403 | 6 | −150144.45176 | 8.0100 10.3658 | −0.492 | 2.0396 |
| Our DFT code | r2scan+rvv10 | 500 | Ba4Sr4Pb4Hg4O16 | 19.403 | 6 | −150144.27160 | 8.1648 10.4958 | −0.814 | 4.0945 |
| Our DFT code | r2scan+rvv10 | 500 | Ba4Sr4Pb4Hg4O16 | 19.403 | 6 | −150144.36232 | 7.9883 10.5633 | 0.125 | 2.2924 |
| Our DFT code | r2scan+rvv10 | 500 | Ba4Sr4Pb4Hg4O16 | 19.403 | 6 | −150144.42166 | 7.9196 10.6005 | −0.781 | 2.5207 |
| Our DFT code | r2scan+rvv10 | 500 | Ba4Sr4Pb4Hg4O16 | 19.403 | 6 | −150144.46432 | 8.1185 10.4489 | 0.526 | 2.0508 |
| Our DFT code | r2scan+rvv10 | 500 | Ba4Sr4Pb4Hg4O16 | 19.403 | 6 | −150144.62233 | 7.9933 10.5279 | −0.758 | 2.7658 |
| Our DFT code | r2scan+rvv10 | 500 | Ba4Sr4Pb4Hg4O16 | 19.403 | 6 | −150144.72397 | 8.1339 10.6842 | −0.853 | 1.6659 |
